# Thermal conductivity of the lattice: BaEuZnBr6, polymorph S403

The nominal charges in BaEuZnBr6 are Ba +2, Eu +2, Zn +2 and Br -1.

Thermal conductivity of the lattice of polymorph S403, from three-phonon and isotope scattering in the learned potential (phono3py, relaxation times, with the terms between branches)
| T (K) | Mean over directions (W/(m K)) | Share from coherence between branches |
| --- | --- | --- |
| 100 | 0.576 | 18% |
| 200 | 0.383 | 38% |
| 300 | 0.323 | 51% |
| 600 | 0.266 | 70% |
| 900 | 0.247 | 79% |

At 300 K, in W/(m K)
| Mean | Error bar | Along a | Along b | Along c | Mean with 30 nm grains |
| --- | --- | --- | --- | --- | --- |
| 0.32 | ±0.03 | 0.283 | 0.287 | 0.354 | 0.292 |

Sources of the error bar of S403, added in quadrature
| Source | Arithmetic | Change (W/(m K)) |
| --- | --- | --- |
| Mesh, carried on to an endless one | (0.323 − 0.314)/(∛(378/150) − 1) | 0.025 |
| Range of the constants | 0.319 − 0.314 | 0.005 |

Diffusivity κ/C and effusivity √(κC) of S403, from the mean conductivity and the harmonic heat capacity
| T (K) | κ (W/(m K)) | C (MJ/(m³ K)) | Diffusivity (mm²/s) | Effusivity (W √s/(m² K)) |
| --- | --- | --- | --- | --- |
| 100 | 0.576 | 1.05 | 0.550 | 780 |
| 300 | 0.323 | 1.24 | 0.260 | 630 |
| 600 | 0.266 | 1.27 | 0.210 | 580 |

The modes of S403 at 300 K, with medians weighted by the heat carried as particles
| Median frequency (THz) | Speed (km/s) | Lifetime (ps) | Mean free path (nm) |
| --- | --- | --- | --- |
| 0.6 | 1.23 | 3.8 | 5.0 |

Anharmonicity of S403
| T (K) | Width ÷ frequency, capped at 100%, mean by heat capacity | Heat capacity in overdamped modes | Anharmonic share of the rms force |
| --- | --- | --- | --- |
| 100 | 1.9% | 0.0% | 20% |
| 300 | 5.4% | 0.0% | 34% |
| 600 | 10.8% | 0.0% | 46% |

Limits and warnings
The bar is the mean's alone, and covers the mesh and the range of the third-order constants, but those constants weren't tested against DFT for S403. It doesn't cover the harmonic supercell's size, four-phonon scattering, the shift of frequencies with temperature or defects, which may matter more.
With the force constants interpolated between the supercell's own wave vectors, S403 has imaginary modes down to 0.17i THz, which are left out of any sum that meets them. At q = (−1/7, −1/21, 4/21) in the conventional cell's reciprocal axes, interpolation gives 0.17i THz, and a supercell that holds that wave vector gives 0.27 THz. So that mode is an artefact of the interpolation.
The potential has no spins, so magnetic order, its heat capacity and its coupling to the lattice are left out.
In S403 46% of the rms force at 600 K isn't harmonic, so its values at that temperature and above are rough.
No separate long-range electric term is added to the phonons, so the splitting of longitudinal from transverse optical modes is missing at Γ and rough near it.
The values are for a perfect crystal, and assume that the phase survives at each temperature.

Wall time and hardware
The test of anharmonicity, the third-order constants and phono3py's three runs, in the learned potential, for S403 (18 atoms in the cell): 467 s on one H100 and 20 CPU cores, both shared with up to five other calculations.


The mesh misses the longest sound waves, which its part of the bar doesn't cover. In other structures that left the conductivity
  too low as a rule, most of all when cold. The Lorentzian lines also overstate the terms between branches, by up to 3% of the
  mean at 300 K in a rough test with damped oscillators, and by more when hot.